# Powder patterns and thermal motion: RbYbAu3, polymorph S1

DFT here is VASP in r²SCAN+rVV10.

The nominal charges in RbYbAu3 are Rb +1, Yb +2 and Au -1.

Conventional cell of polymorph S1 at 300 K, from DFT's static cell and the learned potential's expansion by zero-point and thermal motion together
| Space group | a (Å) | b | c | α (°) | β | γ |
| --- | --- | --- | --- | --- | --- | --- |
| Pmmn | 4.901 | 5.547 | 9.540 | 90.0 | 90.0 | 90.0 |

Its highest X-ray peaks from 2θ = 3.1° to 70°, simulated for a wavelength of 1.5406 Å and lines 0.12° wide, each given by the reflection that adds the most at its top, and how far the learned potential's own cell would shift that
| h k l | d (Å) | 2θ (°) | Peak's height (highest = 100) | Shift in 2θ (°) |
| --- | --- | --- | --- | --- |
| 0 0 1 | 9.540 | 9.26 | 100 | −0.06 |
| 1 1 2 | 2.910 | 30.70 | 38 | 0.12 |
| 1 0 3 | 2.668 | 33.57 | 35 | 0.06 |
| 2 0 0 | 2.450 | 36.64 | 42 | 0.78 |
| 1 2 1 | 2.340 | 38.44 | 86 | 0.08 |
| 1 2 2 | 2.154 | 41.92 | 29 | 0.03 |

Mean square displacements in S1 at 300 K, in the learned potential (Å²)
| Rb | Yb | Au |
| --- | --- | --- |
| 0.0233 | 0.0110 | 0.0130 |

Limits and warnings
Texture, absorption, anomalous scattering and diffuse scattering are left out.
No separate long-range electric term is added to the phonons, so the splitting of longitudinal from transverse optical modes is missing at Γ and rough near it.
